# Powder patterns and thermal motion: Na4Li4In5Cu5P6, polymorph S25

DFT here is VASP in r²SCAN+rVV10.

The nominal charges in Na4Li4In5Cu5P6 are Na +1, Li +1, In +1, Cu +1 and P -3.

Conventional cell of polymorph S25 at 300 K, from DFT's static cell and the learned potential's expansion by zero-point and thermal motion together
| Space group | a (Å) | b | c | α (°) | β | γ |
| --- | --- | --- | --- | --- | --- | --- |
| Pm | 14.604 | 3.981 | 15.738 | 90.0 | 92.1 | 90.0 |

Its highest X-ray peaks from 2θ = 3.1° to 70°, simulated for a wavelength of 1.5406 Å and lines 0.12° wide, each given by the reflection that adds the most at its top, and how far the learned potential's own cell would shift that
| h k l | d (Å) | 2θ (°) | Peak's height (highest = 100) | Shift in 2θ (°) |
| --- | --- | --- | --- | --- |
| 0 0 1 | 15.728 | 5.61 | 100 | 0.01 |
| 2 0 0 | 7.297 | 12.12 | 26 | 0.09 |
| 0 0 3 | 5.243 | 16.90 | 26 | 0.03 |
| 2 1 0 | 3.495 | 25.47 | 30 | −0.20 |
| 4 1 −2 | 2.566 | 34.93 | 26 | 0.00 |
| 0 2 0 | 1.991 | 45.53 | 44 | −0.60 |

Mean square displacements in S25 at 300 K, in the learned potential (Å²)
| Li | Na | P | Cu | In |
| --- | --- | --- | --- | --- |
| 0.0201 | 0.0201 | 0.0100 | 0.0147 | 0.0257 |

Limits and warnings
Texture, absorption, anomalous scattering and diffuse scattering are left out.
Neutrons are strongly absorbed by natural In, and that absorption is left out.
With the force constants interpolated between the supercell's own wave vectors, S25 has imaginary modes down to 0.21i THz, which are left out of any sum that meets them. At q = (0, −1/2, 1/2) in the conventional cell's reciprocal axes, interpolation gives 0.21i THz, and a supercell that holds that wave vector gives 0.20i THz. So the potential has a weak instability there, and values that hang on the lowest modes are unsure.
For In in S25 46% of the rms force isn't harmonic at 600 K, so that element's motion is rough from there.
No separate long-range electric term is added to the phonons, so the splitting of longitudinal from transverse optical modes is missing at Γ and rough near it.


DFT did not finish relaxing S25, so its peaks' angles, and their shifts in the learned potential's cell, are for a cell that isn't
  at DFT's minimum.